# A shear to the peak of the stress for S17: KAsPo3

Its self-consistent runs, the preliminary ones and those for corrections included. Energies and band edges depend on the cutoff and k-points, and different programs and functionals share no zero. A gap that is reported also takes in k-points off these meshes. More runs aren't shown, and the results use them
| Program | Functional | Cutoff (eV) | Cell | Å³/atom | k-points | Energy (eV) | Band edges on its mesh (eV) | Pressure (GPa) | Largest force (eV/Å) |
| --- | --- | --- | --- | --- | --- | --- | --- | --- | --- |
| Our DFT code | r2scan+rvv10 | 500 | K2As2Po6 | 37.450 | 31 | −114224.74833 | 7.7878 8.4892 | −0.000 | 0.0004 |
| Our DFT code | r2scan+rvv10 | 500 | K2As2Po6 | 37.454 | 62 | −114224.74388 | 7.7494 8.3489 | 0.000 | 0.0062 |
| Our DFT code | r2scan+rvv10 | 500 | K2As2Po6 | 37.454 | 51 | −114224.74147 | 7.6961 8.3435 | −0.028 | 0.0010 |
| Our DFT code | r2scan+rvv10 | 500 | K2As2Po6 | 37.829 | 51 | −114224.73797 | 7.5762 8.2312 | −0.195 | 0.0009 |
| Our DFT code | r2scan+rvv10 | 500 | K2As2Po6 | 37.829 | 51 | −114224.73750 | 7.5618 8.2102 | −0.179 | 0.0010 |
| Our DFT code | r2scan+rvv10 | 500 | K2As2Po6 | 37.829 | 51 | −114224.73900 | 7.5738 8.2367 | −0.179 | 0.0020 |
| Our DFT code | r2scan+rvv10 | 500 | K2As2Po6 | 37.454 | 51 | −114224.73983 | 7.7058 8.3358 | 0.009 | 0.0019 |
| Our DFT code | r2scan+rvv10 | 500 | K2As2Po6 | 37.454 | 51 | −114224.74162 | 7.6967 8.3474 | −0.013 | 0.0009 |
| Our DFT code | r2scan+rvv10 | 500 | K2As2Po6 | 37.447 | 51 | −114224.54692 | 7.7910 8.3370 | 0.047 | 0.0016 |
| Our DFT code | r2scan+rvv10 | 500 | K2As2Po6 | 37.586 | 51 | −114224.54639 | 7.7429 8.2937 | −0.003 | 0.0010 |
| Our DFT code | r2scan+rvv10 | 500 | K2As2Po6 | 37.793 | 51 | −114224.41489 | 7.6935 8.2314 | 0.057 | 0.0014 |
| Our DFT code | r2scan+rvv10 | 500 | K2As2Po6 | 37.942 | 51 | −114224.41322 | 7.6372 8.1863 | 0.004 | 0.0016 |
| Our DFT code | r2scan+rvv10 | 500 | K2As2Po6 | 38.293 | 51 | −114224.27863 | 7.5933 8.1316 | 0.510 | 0.0007 |
| Our DFT code | r2scan+rvv10 | 500 | K2As2Po6 | 38.959 | 51 | −114224.34191 | 7.3786 7.9261 | 0.171 | 0.0016 |
| Our DFT code | r2scan+rvv10 | 500 | K2As2Po6 | 39.186 | 51 | −114224.36738 | 7.3008 7.8276 | −0.003 | 0.0014 |
| Our DFT code | r2scan+rvv10 | 500 | K2As2Po6 | 39.188 | 51 | −114224.36810 | 7.3006 7.8197 | −0.005 | 0.0009 |
| Our DFT code | r2scan+rvv10 | 500 | K2As2Po6 | 39.160 | 51 | −114224.36876 | 7.3142 7.8228 | −0.004 | 0.0018 |
| Our DFT code | r2scan+rvv10 | 500 | K2As2Po6 | 39.130 | 51 | −114224.36898 | 7.3275 7.8300 | 0.003 | 0.0011 |
| Our DFT code | r2scan+rvv10 | 500 | K2As2Po6 | 39.136 | 51 | −114224.36900 | 7.3256 7.8291 | −0.001 | 0.0022 |
| Our DFT code | r2scan+rvv10 | 500 | K2As2Po6 | 37.764 | 51 | −114224.48448 | 7.6932 8.2391 | −0.009 | 0.0015 |
| Our DFT code | r2scan+rvv10 | 500 | K2As2Po6 | 37.747 | 51 | −114224.48415 | 7.6986 8.2454 | −0.002 | 0.0013 |
| Our DFT code | r2scan+rvv10 | 500 | K2As2Po6 | 38.118 | 51 | −114224.33596 | 7.5956 8.1556 | 0.286 | 0.0009 |
| Our DFT code | r2scan+rvv10 | 500 | K2As2Po6 | 38.567 | 51 | −114224.37762 | 7.4808 8.0206 | 0.124 | 0.0015 |
| Our DFT code | r2scan+rvv10 | 500 | K2As2Po6 | 38.900 | 51 | −114224.40025 | 7.3750 7.8893 | −0.059 | 0.0012 |
| Our DFT code | r2scan+rvv10 | 500 | K2As2Po6 | 38.802 | 51 | −114224.39797 | 7.4098 7.9203 | −0.009 | 0.0013 |
| Our DFT code | r2scan+rvv10 | 500 | K2As2Po6 | 38.778 | 51 | −114224.39827 | 7.4198 7.9263 | −0.001 | 0.0015 |
| Our DFT code | r2scan+rvv10 | 500 | K2As2Po6 | 37.844 | 51 | −114224.44953 | 7.6701 8.2164 | −0.004 | 0.0018 |
| Our DFT code | r2scan+rvv10 | 500 | K2As2Po6 | 38.038 | 51 | −114224.37484 | 7.6061 8.1572 | 0.011 | 0.0020 |
| Our DFT code | r2scan+rvv10 | 500 | K2As2Po6 | 38.072 | 51 | −114224.37357 | 7.5911 8.1480 | −0.001 | 0.0010 |
